# Adsorption in HSE06 for S2: KLuBr4

Its self-consistent runs, the preliminary ones and those for corrections included. Energies and band edges depend on the cutoff and k-points, and different programs and functionals share no zero. A gap that is reported also takes in k-points off these meshes
| Program | Functional | Cutoff (eV) | Cell | Å³/atom | k-points | Energy (eV) | Band edges on its mesh (eV) | Pressure (GPa) | Largest force (eV/Å) |
| --- | --- | --- | --- | --- | --- | --- | --- | --- | --- |
| Our DFT code | r2scan+rvv10 | 500 | K4Lu4Br16 | 33.691 | 6 | −109843.32368 | 2.3522 7.0480 | −0.185 | 0.0515 |
| Our DFT code | r2scan+rvv10 | 500 | K4Lu4Br16 | 33.539 | 6 | −109843.32695 | 2.3945 7.0970 | 0.005 | 0.0060 |
| Our DFT code | r2scan+rvv10 | 500 | K4Lu4Br16 | 33.539 | 21 | −109843.32723 | 2.3945 7.0886 | 0.005 | 0.0061 |
| Our DFT code | r2scan+rvv10 | 500 | Br32K8Lu8 | 69.904 | 2 | −219684.34141 | −2.5224 2.2853 | 0.017 | 0.1417 |
| Our DFT code | r2scan+rvv10 (spin) | 500 | Br32K8Lu8H1 | 68.477 | 2 | −219696.59465 |  | 0.108 | 0.8420 |
| Our DFT code | r2scan+rvv10 (spin) | 500 | Br32K8Lu8H1 | 68.477 | 2 | −219698.08849 | −2.1417 1.1722 | 0.026 | 0.1770 |
| Our DFT code | r2scan+rvv10 (spin) | 500 | Br32K8Lu8H1 | 68.477 | 6 | −219698.08957 | −2.1372 1.1726 | 0.026 | 0.1771 |
| Our DFT code | r2scan+rvv10 | 500 | Br32K8Lu8 | 69.904 | 6 | −219684.34257 | −2.5221 2.2461 | 0.016 | 0.1418 |
| Our DFT code | r2scan+rvv10 | 500 | H2 | 975.000 | 1 | −31.80144 | −10.7585 0.1427 | 0.000 | 0.0074 |
| Our DFT code | hse06+d4 (spin) | 420 | Br32K8Lu8H1 | 68.477 | 2 | −219401.78162 |  |  | 0.1592 |
| Our DFT code | r2scan+rvv10 (spin) | 500 | Br32K8Lu8H1 | 68.477 | 2 | −219698.05702 |  |  | 0.1756 |
| Our DFT code | r2scan+rvv10 (spin) | 500 | Br32K8Lu8H1 | 68.477 | 6 | −219698.08957 |  |  | 0.1771 |
| Our DFT code | r2scan+rvv10 | 500 | Br32K8Lu8 | 69.904 | 2 | −219684.30975 | −2.5215 2.2459 |  | 0.1400 |
| Our DFT code | r2scan+rvv10 | 500 | Br32K8Lu8 | 69.904 | 6 | −219684.34257 | −2.5221 2.2461 |  | 0.1418 |
| Our DFT code | hse06+d4 | 420 | Br32K8Lu8 | 69.904 | 2 | −219388.09523 | −2.9858 2.5574 |  | 0.1247 |
| Our DFT code | hse06+d4 | 420 | H2 | 975.000 | 1 | −31.79664 | −11.5702 −0.0797 |  | 0.1274 |
